# A search for the voltage window for F1-1: CsAlSnAs2

Its self-consistent runs, the preliminary ones and those for corrections included. Energies and band edges depend on the cutoff and k-points, and different programs and functionals share no zero
| Program | Functional | Cutoff (eV) | Cell | Å³/atom | k-points | Energy (eV) | Pressure (GPa) | Largest force (eV/Å) |
| --- | --- | --- | --- | --- | --- | --- | --- | --- |
| VASP | r2scan+rvv10 (spin) | 500 | Al1As1 | 22.910 | 10 | −22.15763 |  | 0.0000 |
| VASP | r2scan+rvv10 | 600 | Al1As1 | 22.750 | 8 | −22.08535 | −0.027 | 0.0000 |
| VASP | r2scan+rvv10 | 600 | Al1As1 | 22.750 | 22 | −22.18988 | −0.251 | 0.0000 |
| VASP | r2scan+rvv10 (spin) | 500 | As4Sn4Cs4 | 37.895 | 6 | −265.41769 |  | 0.2539 |
| VASP | r2scan+rvv10 | 600 | As4Sn4Cs4 | 35.851 | 6 | −265.56772 | −0.039 | 0.0321 |
| VASP | r2scan+rvv10 | 600 | As4Sn4Cs4 | 35.851 | 16 | −265.57899 | −0.061 | 0.0299 |
| VASP | r2scan+rvv10 (spin) | 500 | Cs8Sn46 | 35.965 | 2 | −1338.89454 |  | 0.0793 |
| VASP | r2scan+rvv10 | 600 | Cs8Sn46 | 36.167 | 2 | −1339.04962 | 0.010 | 0.0070 |
| VASP | r2scan+rvv10 | 600 | Cs8Sn46 | 36.167 | 6 | −1339.31335 | 0.055 | 0.0520 |
| VASP | r2scan+rvv10 (spin) | 500 | Cs6Al4As6 | 32.156 | 6 | −282.02055 |  | 0.0911 |
| VASP | r2scan+rvv10 | 600 | Cs6Al4As6 | 31.207 | 4 | −282.06254 | 0.093 | 0.0144 |
| VASP | r2scan+rvv10 | 600 | Cs6Al4As6 | 31.207 | 18 | −282.06883 | 0.071 | 0.0161 |
| VASP | r2scan+rvv10 (spin) | 500 | Cs4Sn12As12 | 33.159 | 5 | −577.83466 |  | 0.1219 |
| VASP | r2scan+rvv10 | 600 | Cs4Sn12As12 | 31.287 | 4 | −578.16657 | 0.019 | 0.0163 |
| VASP | r2scan+rvv10 | 600 | Cs4Sn12As12 | 31.287 | 9 | −578.07374 | 0.020 | 0.0854 |
| VASP | r2scan+rvv10 (spin) | 500 | Li14Al4As10 | 17.255 | 7 | −247.37421 |  | 0.0814 |
| VASP | r2scan+rvv10 | 600 | Li14Al4As10 | 17.047 | 7 | −247.47751 | 0.018 | 0.0263 |
| VASP | r2scan+rvv10 | 600 | Li14Al4As10 | 17.047 | 20 | −247.53564 | −0.085 | 0.0731 |
| VASP | r2scan+rvv10 (spin) | 500 | Al2As4Cs4Li2 | 29.438 | 6 | −193.22706 |  | 0.0770 |
| VASP | r2scan+rvv10 | 600 | Al2As4Cs4Li2 | 28.523 | 4 | −193.23381 | −0.016 | 0.0024 |
| VASP | r2scan+rvv10 | 600 | Al2As4Cs4Li2 | 28.523 | 17 | −193.29195 | −0.051 | 0.0144 |
| VASP | r2scan+rvv10 (spin) | 500 | Li6Al2As4 | 17.848 | 11 | −103.95523 |  | 0.0860 |
| VASP | r2scan+rvv10 | 600 | Li6Al2As4 | 17.755 | 6 | −103.82266 | 0.003 | 0.0119 |
| VASP | r2scan+rvv10 | 600 | Li6Al2As4 | 17.755 | 22 | −104.00044 | −0.078 | 0.1197 |
